# Phonons of S4 in DFT: Ba5Mg4Br18

Calculated with VASP (r²SCAN+rVV10) and phonopy.

## The displacements

| Run | Atom | Displacement (Å) | Energy above the undisplaced cell (meV) | Restoring force over displacement (eV/Å²) | Electronic steps |
| --- | --- | --- | --- | --- | --- |
| 1 | Mg 1 | −0.0115 0.0035 0.0160 | 0.84 | 4.628 | 10 |
| 2 | Mg 1 | −0.0034 0.0122 −0.0154 | 0.80 | 3.791 | 10 |
| 3 | Mg 1 | −0.0139 −0.0144 −0.0000 | 0.90 | 4.685 | 10 |
| 4 | Mg 3 | −0.0115 0.0035 0.0160 | 0.79 | 3.834 | 10 |
| 5 | Mg 3 | −0.0034 0.0122 −0.0154 | 0.72 | 3.462 | 10 |
| 6 | Mg 3 | −0.0139 −0.0144 −0.0000 | 1.01 | 5.132 | 10 |
| 7 | Br 9 | −0.0115 0.0035 0.0160 | 0.61 | 3.392 | 10 |
| 8 | Br 9 | −0.0034 0.0122 −0.0154 | 1.01 | 4.663 | 10 |
| 9 | Br 9 | −0.0139 −0.0144 −0.0000 | 0.60 | 2.971 | 10 |
| 10 | Br 11 | −0.0115 0.0035 0.0160 | 0.69 | 3.302 | 10 |
| 11 | Br 11 | −0.0034 0.0122 −0.0154 | 0.71 | 3.378 | 10 |
| 12 | Br 11 | −0.0139 −0.0144 −0.0000 | 0.58 | 3.466 | 10 |
| 13 | Br 13 | −0.0115 0.0035 0.0160 | 0.66 | 3.378 | 10 |
| 14 | Br 13 | −0.0034 0.0122 −0.0154 | 0.69 | 3.156 | 10 |
| 15 | Br 13 | −0.0139 −0.0144 −0.0000 | 0.53 | 3.326 | 10 |
| 16 | Br 15 | −0.0115 0.0035 0.0160 | 0.61 | 2.966 | 10 |
| 17 | Br 15 | −0.0034 0.0122 −0.0154 | 0.68 | 3.681 | 10 |
| 18 | Br 15 | −0.0139 −0.0144 −0.0000 | 0.25 | 2.591 | 10 |
| 19 | Br 17 | −0.0115 0.0035 0.0160 | 0.54 | 3.881 | 10 |
| 20 | Br 17 | −0.0034 0.0122 −0.0154 | 1.06 | 4.011 | 10 |
| 21 | Br 17 | −0.0139 −0.0144 −0.0000 | 0.73 | 3.940 | 10 |
| 22 | Br 19 | −0.0115 0.0035 0.0160 | 0.86 | 3.943 | 10 |
| 23 | Br 19 | −0.0034 0.0122 −0.0154 | 0.65 | 3.269 | 10 |
| 24 | Br 19 | −0.0139 −0.0144 −0.0000 | 0.95 | 4.197 | 10 |
| 25 | Br 27 | −0.0115 0.0035 0.0160 | 0.69 | 2.654 | 10 |
| 26 | Br 27 | −0.0034 0.0122 −0.0154 | 0.21 | 1.954 | 10 |
| 27 | Br 27 | −0.0139 −0.0144 −0.0000 | 0.76 | 3.771 | 10 |
| 28 | Br 29 | −0.0115 0.0035 0.0160 | 0.69 | 3.384 | 10 |
| 29 | Br 29 | −0.0034 0.0122 −0.0154 | 0.68 | 3.957 | 10 |
| 30 | Br 29 | −0.0139 −0.0144 −0.0000 | 0.51 | 2.935 | 10 |
| 31 | Br 33 | −0.0115 0.0035 0.0160 | 0.67 | 3.185 | 10 |
| 32 | Br 33 | −0.0034 0.0122 −0.0154 | 0.47 | 1.909 | 10 |
| 33 | Br 33 | −0.0139 −0.0144 −0.0000 | 0.58 | 3.774 | 10 |
| 34 | Ba 45 | −0.0115 0.0035 0.0160 | 0.81 | 3.178 | 10 |
| 35 | Ba 45 | −0.0034 0.0122 −0.0154 | 0.85 | 3.837 | 10 |
| 36 | Ba 45 | −0.0139 −0.0144 −0.0000 | 0.26 | 2.218 | 10 |
| 37 | Ba 47 | −0.0115 0.0035 0.0160 | 0.53 | 3.325 | 10 |
| 38 | Ba 47 | −0.0034 0.0122 −0.0154 | 0.75 | 2.842 | 10 |
| 39 | Ba 47 | −0.0139 −0.0144 −0.0000 | 0.55 | 3.418 | 10 |
| 40 | Ba 53 | −0.0115 0.0035 0.0160 | 0.55 | 2.760 | 10 |
| 41 | Ba 53 | −0.0034 0.0122 −0.0154 | 0.57 | 2.863 | 10 |
| 42 | Ba 53 | −0.0139 −0.0144 −0.0000 | 0.29 | 1.448 | 9 |
| 43 | Mg 1 | 0.0115 −0.0035 −0.0160 | 1.01 | 4.609 | 10 |
| 44 | Mg 1 | 0.0034 −0.0122 0.0154 | 0.71 | 3.766 | 10 |
| 45 | Mg 1 | 0.0139 0.0144 0.0000 | 0.98 | 4.697 | 10 |
| 46 | Mg 3 | 0.0115 −0.0035 −0.0160 | 0.74 | 3.817 | 10 |
| 47 | Mg 3 | 0.0034 −0.0122 0.0154 | 0.67 | 3.499 | 10 |
| 48 | Mg 3 | 0.0139 0.0144 0.0000 | 1.04 | 5.159 | 10 |
| 49 | Br 9 | 0.0115 −0.0035 −0.0160 | 0.74 | 3.368 | 10 |
| 50 | Br 9 | 0.0034 −0.0122 0.0154 | 0.84 | 4.589 | 10 |
| 51 | Br 9 | 0.0139 0.0144 0.0000 | 0.57 | 2.888 | 10 |
| 52 | Br 11 | 0.0115 −0.0035 −0.0160 | 0.63 | 3.282 | 10 |
| 53 | Br 11 | 0.0034 −0.0122 0.0154 | 0.65 | 3.392 | 10 |
| 54 | Br 11 | 0.0139 0.0144 0.0000 | 0.81 | 3.492 | 10 |
| 55 | Br 13 | 0.0115 −0.0035 −0.0160 | 0.68 | 3.354 | 10 |
| 56 | Br 13 | 0.0034 −0.0122 0.0154 | 0.57 | 3.097 | 10 |
| 57 | Br 13 | 0.0139 0.0144 0.0000 | 0.82 | 3.427 | 10 |
| 58 | Br 15 | 0.0115 −0.0035 −0.0160 | 0.58 | 2.993 | 10 |
| 59 | Br 15 | 0.0034 −0.0122 0.0154 | 0.77 | 3.553 | 9 |
| 60 | Br 15 | 0.0139 0.0144 0.0000 | 0.78 | 2.571 | 10 |
| 61 | Br 17 | 0.0115 −0.0035 −0.0160 | 1.01 | 3.875 | 10 |
| 62 | Br 17 | 0.0034 −0.0122 0.0154 | 0.52 | 3.866 | 10 |
| 63 | Br 17 | 0.0139 0.0144 0.0000 | 0.85 | 3.956 | 10 |
| 64 | Br 19 | 0.0115 −0.0035 −0.0160 | 0.71 | 3.922 | 10 |
| 65 | Br 19 | 0.0034 −0.0122 0.0154 | 0.65 | 3.258 | 10 |
| 66 | Br 19 | 0.0139 0.0144 0.0000 | 0.73 | 4.236 | 10 |
| 67 | Br 27 | 0.0115 −0.0035 −0.0160 | 0.37 | 2.653 | 10 |
| 68 | Br 27 | 0.0034 −0.0122 0.0154 | 0.56 | 1.913 | 10 |
| 69 | Br 27 | 0.0139 0.0144 0.0000 | 0.74 | 3.753 | 10 |
| 70 | Br 29 | 0.0115 −0.0035 −0.0160 | 0.67 | 3.423 | 10 |
| 71 | Br 29 | 0.0034 −0.0122 0.0154 | 0.92 | 4.041 | 10 |
| 72 | Br 29 | 0.0139 0.0144 0.0000 | 0.66 | 2.889 | 10 |
| 73 | Br 33 | 0.0115 −0.0035 −0.0160 | 0.61 | 3.261 | 10 |
| 74 | Br 33 | 0.0034 −0.0122 0.0154 | 0.30 | 1.903 | 10 |
| 75 | Br 33 | 0.0139 0.0144 0.0000 | 0.94 | 3.849 | 10 |
| 76 | Ba 45 | 0.0115 −0.0035 −0.0160 | 0.46 | 3.182 | 10 |
| 77 | Ba 45 | 0.0034 −0.0122 0.0154 | 0.67 | 3.756 | 10 |
| 78 | Ba 45 | 0.0139 0.0144 0.0000 | 0.61 | 2.141 | 10 |
| 79 | Ba 47 | 0.0115 −0.0035 −0.0160 | 0.81 | 3.381 | 10 |
| 80 | Ba 47 | 0.0034 −0.0122 0.0154 | 0.38 | 2.771 | 10 |
| 81 | Ba 47 | 0.0139 0.0144 0.0000 | 0.80 | 3.361 | 10 |
| 82 | Ba 53 | 0.0115 −0.0035 −0.0160 | 0.55 | 2.763 | 10 |
| 83 | Ba 53 | 0.0034 −0.0122 0.0154 | 0.57 | 2.861 | 10 |
| 84 | Ba 53 | 0.0139 0.0144 0.0000 | 0.29 | 1.447 | 10 |

## The run that the report quotes

```
DAV:   4    -0.891865753534E+03    0.29915E-02   -0.73663E-02   632   0.614E-01    0.288E-01
DAV:   5    -0.891865651282E+03    0.10225E-03   -0.49725E-03   712   0.188E-01    0.142E-01
DAV:   6    -0.891865461788E+03    0.18949E-03   -0.18611E-03   632   0.825E-02    0.358E-02
DAV:   7    -0.891865488421E+03   -0.26633E-04   -0.32489E-04   680   0.420E-02    0.187E-02
DAV:   8    -0.891865485487E+03    0.29347E-05   -0.60894E-05   616   0.158E-02    0.649E-03
DAV:   9    -0.891865487512E+03   -0.20253E-05   -0.65979E-06   480   0.838E-03    0.337E-03
DAV:  10    -0.891865488251E+03   -0.73857E-06   -0.20923E-06   392   0.624E-03
   1 F= -.89186549E+03 E0= -.89186549E+03  d E =-.155232E-22
```

```
  FREE ENERGIE OF THE ION-ELECTRON SYSTEM (eV)
  ---------------------------------------------------
  free  energy   TOTEN  =      -891.86548825 eV

  energy  without entropy=     -891.86548825  energy(sigma->0) =     -891.86548825
 POSITION                                       TOTAL-FORCE (eV/Angst)
 -----------------------------------------------------------------------------------
     -5.76561     -0.54960     -2.96227        -0.003478     -0.000392      0.002353
    -14.83416     -0.56132     -2.97653        -0.001902      0.001880      0.005306
     -5.80301     -2.19407      2.16002        -0.058322     -0.087735     -0.005200
    -14.88542     -2.22020      2.14571         0.004136     -0.000597      0.000465
     -3.25167      2.19676     -2.17423        -0.001956      0.002166     -0.001191
    -12.32022      2.18504     -2.18849        -0.001116      0.003348     -0.000605
     -3.30293      0.53788      2.94801         0.012474      0.011662      0.001746
    -12.37148      0.52616      2.93375         0.002818      0.000197     -0.003600
    -15.21190     -1.72174     -0.57518         0.001032     -0.000319      0.004191
     -6.14335     -1.71002     -0.56092         0.003371      0.002886      0.003741
     -8.44151     -6.39940      0.96541        -0.002933     -0.008432     -0.002744
     -8.29280      3.16743      0.98207        -0.000368     -0.006578     -0.001032
     -8.44157     -2.47902      2.21563         0.023116      0.001100     -0.000124
     -8.29286      7.08782      2.23229        -0.006875     -0.006448     -0.000624
     -8.03541      4.51521     -4.69089        -0.006951     -0.002833     -0.009733
    -15.02496     -2.98615      4.74758        -0.011061     -0.008742     -0.007817
     -5.25145      6.73877     -4.13729        -0.001526     -0.004315      0.011883
    -12.24100     -0.76259      5.30117        -0.001213     -0.004055      0.015115
     -7.51376      2.78328     -7.88879         0.007681      0.030220      0.006623
    -14.50330     -4.71808      1.54968         0.006306     -0.000075      0.000047
     -3.11214      2.96271     -4.77609         0.010466      0.008629      0.006424
    -10.10168     -4.53866      4.66237         0.009213      0.006762      0.008455
     -3.63379      4.69464     -1.57819        -0.007239     -0.000984      0.000005
    -10.62333     -2.80672      7.86027        -0.006158     -0.000449     -0.000335
     -9.84424     -7.11126     -2.26081         0.003952      0.005644      0.000129
     -9.69552      2.45557     -2.24415         0.004936      0.006726      0.000689
     -3.10537     -0.38339     -2.58600         0.000980      0.000950     -0.009744
    -12.17391     -0.39511     -2.60026        -0.000766     -0.000727     -0.010992
     -9.71197      0.85511      3.21708        -0.004065      0.002771     -0.004544
    -11.93968     -1.22208     -6.25230        -0.008242     -0.001291     -0.006240
     -5.89610      0.73915     -5.32969         0.001730      0.003286     -0.013742
    -12.88564     -6.76221      4.10877        -0.000016      0.002368     -0.015894
     -5.90308      1.79041     -1.81090        -0.002263     -0.008731     -0.000923
    -12.89262     -5.71095      7.62756        -0.003224     -0.010462     -0.002051
     -9.84429     -3.19087     -1.01059         0.000730      0.005664     -0.000277
     -9.69558      6.37596     -0.99393         0.000976      0.007537      0.004004
    -11.99374      1.68658      0.53241        -0.000706      0.000191     -0.004949
     -2.92519      1.69830      0.54666        -0.002744     -0.002523     -0.002875
     -5.24447      5.68751     -7.65608         0.021566      0.016161     -0.000625
    -12.23401     -1.81386      1.78239         0.000575      0.009160      0.001687
     -5.96318      0.37167      2.57174         0.001546      0.028753      0.014357
    -15.03173      0.35995      2.55749        -0.000897     -0.001199      0.010293
     -6.19741      1.19864      6.22378         0.005652     -0.000682      0.003680
     -8.42513     -0.87855     -3.24560         0.006002     -0.001074      0.005898
    -11.10061     -3.46857     -4.06339         0.004235     -0.013775     -0.004183
     -8.87289     -1.39137      5.40599         0.001737     -0.018762     -0.012192
    -11.05484      4.69504      1.50482        -0.007878     -0.014064      0.007276
    -11.20356     -4.87179      1.48816         0.001752     -0.001004      0.009622
     -6.93354      4.84835     -1.51668         0.002324      0.004757     -0.010492
     -7.08225     -4.71848     -1.53333         0.004704      0.006678     -0.002527
     -9.26420      1.36793     -5.43451         0.000284      0.020770      0.001705
     -7.03648      3.44512      4.03487        -0.003759      0.018513      0.008555
     -0.00000      0.00000      0.00000         0.003588      0.002758     -0.001120
     -9.06855     -0.01172     -0.01426        -0.002228     -0.005289      0.002127
 -----------------------------------------------------------------------------------
    total drift:                               -0.000051     -0.000037      0.000097
```

## Frequencies at the wave vectors that the supercell holds, in THz

(0.500, 0.500, 0.500): 0.78 0.91 1.04 1.08 1.20 1.29 1.33 1.37 1.38 1.44 1.50 1.56 1.58 1.64 1.65 1.74 1.79 1.88 1.90 2.05 2.06 2.15 2.18 2.21 2.25 2.30 2.37 2.38 2.40 2.48 2.58 2.64 2.65 2.67 2.73 2.74 2.80 2.80 2.89 2.96 3.01 3.04 3.04 3.07 3.09 3.15 3.17 3.20 3.30 3.32 3.35 3.43 3.48 3.50 3.63 3.72 3.80 3.82 3.88 3.95 3.97 4.05 4.06 4.18 4.27 4.44 4.52 4.60 4.72 5.22 5.56 6.17 6.56 6.57 6.71 6.95 7.19 8.42 8.55 8.77 8.84

Further known sources of error: the phonons' missing dipole–dipole term.
